# Excerpts of the magnetic runs: TiXeO3 (part 1 of 3)

These runs are our DFT code's, and start from VASP's structure. Unless another functional is named they are based on r²SCAN, with a Hubbard U where the polymorph has one.

The nominal charges in TiXeO3 are Ti +4, Xe +2 and O -2.

Starting structure, polymorph S1, as r²SCAN+rVV10 relaxed it
atoms  volume (Å³ an atom)
60     22.835

The state that goes on, after relaxation of the cell and atoms in r²SCAN+D4, polymorph S1
state    atoms  volume (Å³ an atom)  space group  E (eV)         gap (eV)  moments (μB)
start 1  60     23.421               P1           -115514.29667  2.242     O |m| 0.00 to 0.57

The primitive cell to which the supercells and wavevectors below refer, and its spins, polymorph S1
a =   7.4298   0.0011  -0.0762  (Å; length 7.430)
b =   0.0031   8.9883   0.0193  (Å; length 8.988)
c =   2.1684   1.2087  21.0227  (Å; length 21.169)
element  fractional position   moment (μB)
O        0.4610 0.7394 0.9247  +0.57
O        0.6840 0.0785 0.9157  +0.57
O        0.9421 0.3961 0.9130  +0.57
O        0.3785 0.3644 0.9138  +0.57
O        0.0232 0.7173 0.9668  +0.57
O        0.0994 0.0961 0.9657  +0.57

Collinear spin orders in r²SCAN, polymorph S1, with each oxygen molecule as one spin at its centre: the lowest 14 of 34, each against parallel spins in its own supercell (rows of the matrix on the primitive cell)
supercell    spins         above parallel (meV a primitive cell)  gap (eV)
100/010/001  uududd        -13.984                                2.28
100/010/001  uuduud        -13.485                                2.26
101/010/002  uuduuddduduu  -13.448                                2.27
101/011/002  uududddduduu  -11.739                                2.29
100/011/002  uddududuudud  -11.289                                2.28
100/011/002  uududddduduu  -10.547                                2.30
101/011/002  ududuudududd  -10.343                                2.28
100/011/002  uudduudduudd  -10.062                                2.28
101/010/002  uudduddduudu  -10.054                                2.28
101/010/002  udddudduuudu  -9.909                                 2.29
101/011/002  uudddudduuud  -9.527                                 2.30
100/010/001  udddud        -9.408                                 2.28
101/011/002  udduuuduuddd  -8.802                                 2.27
100/010/001  uddudu        -7.863                                 2.29

The order that is called the lowest from here on, polymorph S1
uududd in 100/010/001


Our DFT code, HSE06, polymorph S1, the lowest order, run in supercell 100/010/001
Crystal: 60 atoms, lattice volume = 1405.233 Å³
Magnetization: 0.0000 μB (228.0000 up, 228.0000 down)
Absolute magnetization: 12.3894 μB (∫|ρ↑−ρ↓|, with the PAW one-centre terms)
E sigma→0 (E₀):  -115269.089488 eV

Our DFT code, HSE06, polymorph S1, a rival (uuduud in 100/010/001), run in supercell 100/010/001
Crystal: 60 atoms, lattice volume = 1405.233 Å³
Magnetization: 4.0000 μB (230.0000 up, 226.0000 down)
Absolute magnetization: 12.3961 μB (∫|ρ↑−ρ↓|, with the PAW one-centre terms)
E sigma→0 (E₀):  -115269.089619 eV

That rival above the lowest order, polymorph S1. It is the closest among the orders that fit one supercell with the lowest, kept their moments before the hybrid and differ from it in the fitted pairs' alignments. The hybrid's difference is rounded to a hundredth of a meV
functional  meV a primitive cell
r²SCAN      0.499
HSE06       -0.130

Classical Monte Carlo on the fitted couplings, without anisotropy, polymorph S1. Those that aren't determined keep the damped fit's own values. The order parameter m is the root of the spins' share in their strongest wavevector, and the other columns are the largest cell's. χ is from the net moment's mean square with nothing subtracted, so in a cell with a net moment it grows with the cell
T (K)  m, 432 spins  m, 1536 spins  m, 2880 spins  C (k_B a spin)  χ (μB/T a spin)  net moment / saturation  wavevector
0.504  0.785         0.659          0.638          0.83            0.105            0.008                    0 0 0.5
0.669  0.828         0.734          0.700          1.08            0.0728           0.007                    0 0 0.5
0.888  0.799         0.785          0.646          1.00            0.349            0.019                    0 0 0
1.18   0.751         0.778          0.631          1.08            0.414            0.024                    0 0 0
1.56   0.697         0.671          0.602          1.06            0.44             0.028                    0 0 0
2      0.650         0.551          0.555          1.03            0.109            0.015                    0 0 0.5
2.57   0.605         0.511          0.439          1.03            0.232            0.026                    0 0 0.5
3.41   0.499         0.382          0.325          1.39            0.0994           0.019                    0 0 0.25
4.52   0.314         0.206          0.156          1.24            0.0367           0.013                    0 0 0.25
5.59   0.253         0.155          0.119          0.95            0.0232           0.011                    0 0 0.25
7.42   0.227         0.130          0.099          0.53            0.0189           0.012                    0.083 0 0

Peaks in that Monte Carlo, polymorph S1
spins  peak of m's variance (K)  maximum of smoothed C (K)  its height (k_B a spin)
432    1.62                      3.66                       1.46
1536   0.67                      3.66                       1.47
2880   1.6                       3.66                       1.50
peak of m's variance for 8 sets of couplings drawn from the fit's errors, each cooled through half as many temperatures, 432 spins (K): 1.42, 1.71, 1.0, 0.34, 0.47, 0.96, 0.6, 0.43
their standard deviation (K): 0.5
m at the lowest temperature (0.232 K), from the smallest cell to the largest: 0.813, 0.903, 0.831
the largest cell's strongest wavevector at the 28 temperatures below the peak: 0 0 0.25 at 16; 0 0 0 at 6; 0 0 0.5 at 6
its highest m there: 0.892
changes of that wavevector where m > 0.7: 0.38–0.72 K, [0.0, 0.0, 0.25] to [0.0, 0.0, 0.5]

The lowest order after its own relaxation in r²SCAN+D4, polymorph S1
state         atoms  volume (Å³ an atom)  space group  E (eV)         gap (eV)  moments (μB)
lowest order  60     23.421               P1           -115514.31065  2.277     O |m| 0.00 to 0.57



Our DFT code, the lowest of the runs with spin–orbit coupling, polymorph S1. Fully relativistic potentials give this energy a zero of its own
Magnetization: |M| = 0.0002 μB,  M = (+0.0000, -0.0000, +0.0002) μB
E sigma→0 (E₀):  -115512.039059 eV

Our DFT code, high-frequency dielectric response in HSE06, polymorph S1
The run left the spins that it started with, so it sets no share of exact exchange, and the final method is HSE06+D4.

On the structure relaxed in HSE06+D4, polymorph S1 (60 atoms, P1, 23.312 Å³ an atom). The gaps are between the points of a coarse k-mesh, and so are upper limits
method and order          E (eV)         gap (eV)  net moment (μB)  moments (μB)
HSE06+D4, lowest order    -115277.43733  3.763     0.0              O |m| 0.00 to 0.55
HSE06+D4, parallel spins  -115277.41069  3.697     12.0             O |m| 0.00 to 0.56

The lowest order's own cell after that relaxation, and its moments over 0.3 μB, polymorph S1
a =   7.4014   0.0023  -0.0516  (Å; length 7.402)
b =   0.0045   8.9330   0.0024  (Å; length 8.933)
c =   2.2311   1.1618  21.1402  (Å; length 21.289)
element  fractional position   moment (μB)
O        0.4648 0.7447 0.9281  +0.56
O        0.7149 0.0793 0.9176  +0.56
O        0.9383 0.3998 0.9111  -0.56
O        0.5850 0.7464 0.9613  +0.56
O        0.6569 0.1196 0.9680  +0.56
O        0.3797 0.3786 0.9150  +0.56
O        0.0369 0.7185 0.9669  -0.55
O        0.1015 0.0925 0.9693  -0.56
O        0.3249 0.4114 0.9669  +0.56
O        0.0127 0.7697 0.9156  -0.55
O        0.2486 0.0412 0.9575  -0.55
O        0.7922 0.4541 0.9214  -0.55

Starting structure, polymorph S18, as r²SCAN+rVV10 relaxed it
atoms  volume (Å³ an atom)
60     23.345

The state that goes on, after relaxation of the cell and atoms in r²SCAN+D4, polymorph S18
state    atoms  volume (Å³ an atom)  space group  E (eV)         gap (eV)  moments (μB)
start 1  60     24.182               P1           -115514.23043  2.249     O |m| 0.00 to 0.57

The primitive cell to which the supercells and wavevectors below refer, and its spins, polymorph S18
a =   7.4268   0.0011  -0.0285  (Å; length 7.427)
b =  -0.0015   8.9844  -0.0563  (Å; length 8.985)
c =  -0.9547  -3.1010  21.7672  (Å; length 22.008)
element  fractional position   moment (μB)
O        0.6254 0.1714 0.0073  +0.57
O        0.9535 0.0303 0.0923  +0.57
O        0.7476 0.1327 0.8758  +0.57
O        0.1767 0.2386 0.0105  +0.57
O        0.4205 0.3255 0.1283  +0.57
O        0.3495 0.3126 0.8816  +0.57


The order that is called the lowest from here on, polymorph S18
uuuddu in 100/010/001





No Monte Carlo for polymorph S18, as the fit doesn't determine the couplings: it misses an order that is left out by over two fifths of the rms energy
range of the orders' energies, a spin, over k_B (K): 489
a spin had nearly vanished in some of the runs, so this range can include the cost of losing it, and not only that of turning spins

The lowest order after its own relaxation in r²SCAN+D4, polymorph S18
state         atoms  volume (Å³ an atom)  space group  E (eV)         gap (eV)  moments (μB)
lowest order  60     24.182               P1           -115513.23191  1.855     O |m| 0.00 to 0.57
runs in which some moments turned over or changed size, to under a third, and which so ended in another state than they started in: this one
runs in which an O₂ molecule lost its spin, a fault of convergence that leaves the energy too high and can make the gap far too small: this one



Our DFT code, the lowest of the runs with spin–orbit coupling, polymorph S18. Fully relativistic potentials give this energy a zero of its own
Magnetization: |M| = 7.9982 μB,  M = (-7.9982, -0.0000, -0.0001) μB
E sigma→0 (E₀):  -115512.007421 eV

Our DFT code, high-frequency dielectric response in HSE06, polymorph S18
The run left the spins that it started with, so it sets no share of exact exchange, and the final method is HSE06+D4.

On the structure relaxed in HSE06+D4, polymorph S18 (60 atoms, P1, 24.015 Å³ an atom). The gaps are between the points of a coarse k-mesh, and so are upper limits
method and order          E (eV)         gap (eV)  net moment (μB)  moments (μB)
HSE06+D4, lowest order    -115277.39454  3.77      0.0              O |m| 0.00 to 0.56
HSE06+D4, parallel spins  -115277.35982  3.619     12.0             O |m| 0.00 to 0.56

The lowest order's own cell after that relaxation, and its moments over 0.3 μB, polymorph S18. Some moments had turned over or changed size by the relaxation before it, so this isn't the order that the runs started in
a =   7.3963   0.0014  -0.0263  (Å; length 7.396)
b =  -0.0013   8.9281  -0.1137  (Å; length 8.929)
c =  -0.9442  -3.2202  21.8647  (Å; length 22.121)
element  fractional position   moment (μB)
O        0.6340 0.1794 0.0145  +0.55
O        0.9477 0.0204 0.0973  +0.56
O        0.7677 0.1437 0.8722  -0.56
O        0.6125 0.2968 0.9961  +0.55
O        0.9492 0.1448 0.1263  +0.56
O        0.7936 0.0250 0.8890  -0.56
O        0.1866 0.2259 0.0113  -0.56
O        0.4343 0.3212 0.1329  -0.56
O        0.3320 0.3221 0.8764  +0.56
O        0.0524 0.2540 0.9836  -0.56
O        0.4383 0.4435 0.1179  -0.56
O        0.3096 0.4465 0.9035  +0.56

Starting structure, polymorph S326, as r²SCAN+rVV10 relaxed it
atoms  volume (Å³ an atom)
30     25.261

The state that goes on, after relaxation of the cell and atoms in r²SCAN+D4, polymorph S326
state    atoms  volume (Å³ an atom)  space group  E (eV)        gap (eV)  moments (μB)
start 1  30     24.333               P1           -57756.99971  2.225     O |m| 0.00 to 0.57

The primitive cell to which the supercells and wavevectors below refer, and its spins, polymorph S326
a =   4.7654   0.0210   0.0457  (Å; length 4.766)
b =   0.8100   7.0070  -0.4996  (Å; length 7.071)
c =   0.4208  -0.9570  21.9463  (Å; length 21.971)
element  fractional position   moment (μB)
O        0.6690 0.4919 0.9785  +0.57
O        0.2153 0.4036 0.8783  +0.57
O        0.0047 0.2173 0.0694  +0.57

Collinear spin orders in r²SCAN, polymorph S326, with each oxygen molecule as one spin at its centre: the lowest 14 of 52, each against parallel spins in its own supercell (rows of the matrix on the primitive cell)
supercell    spins      above parallel (meV a primitive cell)  gap (eV)
101/010/002  uudddu     -3.723                                 2.27
101/011/002  uudddu     -3.643                                 2.27
100/010/001  udu        -2.831                                 2.25
100/011/002  uuuddd     -2.760                                 2.26
101/010/003  uuuddudud  -2.496                                 2.25
101/011/003  uuudduuud  -2.480                                 2.25
101/012/003  uudududuu  -2.476                                 2.23
100/011/003  uuuddudud  -2.392                                 2.26
101/010/003  uududdduu  -2.092                                 2.23
101/011/003  uududdddd  -2.021                                 2.26
100/011/003  uuuuddddu  -1.984                                 2.26
100/011/003  uuuududud  -1.893                                 2.22
101/010/003  uuudduddd  -1.626                                 2.24
101/012/003  ududuuudd  -1.614                                 2.24

The order that is called the lowest from here on, polymorph S326
uudddu in 101/010/002

Heisenberg fit, E = −Σ J s·s′ over pairs of unit spins within 13.5 Å, polymorph S326: 41 orders, rms energy 1.708 meV, rms miss of an order that is left out 0.666 meV
pair  distance (Å)  pairs a cell  J (meV)         error (meV)
O–O   3.18–3.23     2             0.434           0.080
O–O   3.61–3.61     1             -1.270          0.125
O–O   4.35–4.35     1             -0.431          0.118
O–O   4.77–4.77     4             -0.002          0.039
O–O   5.56–5.61     2             -0.013          0.067
O–O   6.29–6.32     2             not determined
O–O   6.88–7.07     4             not determined
O–O   7.14–7.25     2             not determined
O–O   7.52–7.66     2             not determined
O–O   7.74–7.83     2             not determined
O–O   7.98–8.05     5             not determined
O–O   8.21–8.21     1             not determined
O–O   8.53–8.71     2             not determined
O–O   8.79–8.98     4             not determined
O–O   9.48–9.54     5             not determined
O–O   9.95–10.12    2             not determined
O–O   10.29–10.31   2             not determined
O–O   10.69–10.73   2             not determined
O–O   10.91–10.91   1             not determined
O–O   11.12–11.21   6             not determined
O–O   11.39–11.39   1             not determined
O–O   11.63–11.63   1             not determined
O–O   11.86–12.00   3             not determined
O–O   12.31–12.46   2             not determined
O–O   12.51–12.52   4             not determined
O–O   12.89–13.08   6             not determined
O–O   13.12–13.12   1             not determined
O–O   13.49–13.49   1             not determined

Our DFT code, HSE06, polymorph S326, the lowest order, run in supercell 101/010/002
Crystal: 60 atoms, lattice volume = 1459.997 Å³
Magnetization: 0.0000 μB (228.0000 up, 228.0000 down)
Absolute magnetization: 12.4076 μB (∫|ρ↑−ρ↓|, with the PAW one-centre terms)
E sigma→0 (E₀):  -115268.990541 eV

Our DFT code, HSE06, polymorph S326, a rival (udu in 100/010/001), run in supercell 101/010/002
Crystal: 60 atoms, lattice volume = 1459.997 Å³
Magnetization: 4.0000 μB (230.0000 up, 226.0000 down)
Absolute magnetization: 12.4121 μB (∫|ρ↑−ρ↓|, with the PAW one-centre terms)
E sigma→0 (E₀):  -115268.988188 eV

That rival above the lowest order, polymorph S326. It is the closest among the orders that fit one supercell with the lowest, kept their moments before the hybrid and differ from it in the fitted pairs' alignments. The hybrid's difference is rounded to a hundredth of a meV
functional  meV a primitive cell
r²SCAN      0.892
HSE06       1.180
other orders that lie below that rival in r²SCAN and weren't run in HSE06: 1, the nearest within 0.080 meV of the lowest

Classical Monte Carlo on the fitted couplings, without anisotropy, polymorph S326. Those that aren't determined keep the damped fit's own values. The order parameter m is the root of the spins' share in their strongest wavevector, and the other columns are the largest cell's. χ is from the net moment's mean square with nothing subtracted, so in a cell with a net moment it grows with the cell
T (K)  m, 360 spins  m, 1680 spins  m, 3360 spins  C (k_B a spin)  χ (μB/T a spin)  net moment / saturation  wavevector
0.251  0.744         0.709          0.564          1.08            0.0297           0.003                    0.5 0.5 0
0.333  0.755         0.625          0.581          0.84            0.0308           0.003                    0.5 0.5 0.25
0.442  0.739         0.612          0.598          1.13            0.0287           0.003                    0.5 0.5 0.25
0.587  0.715         0.463          0.488          0.98            0.0267           0.004                    0.5 0.5 0
0.778  0.578         0.496          0.458          1.14            0.0303           0.005                    0.5 0.5 0.25
1.03   0.474         0.361          0.297          1.21            0.0297           0.005                    0.5 0.5 0.25
1.37   0.440         0.293          0.228          1.26            0.0296           0.006                    0.5 0.429 0.5
1.82   0.385         0.223          0.163          1.01            0.0299           0.007                    0.5 0.5 0.25

Peaks in that Monte Carlo, polymorph S326
spins  peak of m's variance (K)  maximum of smoothed C (K)  its height (k_B a spin)
360    0.74                      2.59                       1.20
1680   0.42                      2.59                       1.18
3360   0.78                      1.37                       1.23
peak of m's variance for 8 sets of couplings drawn from the fit's errors, each cooled through half as many temperatures, 360 spins (K): 0.96, 0.44, 0.28, 0.31, 0.43, 0.25, 0.87, 0.49
their standard deviation (K): 0.27
m at the lowest temperature (0.203 K), from the smallest cell to the largest: 0.869, 0.795, 0.862
the largest cell's strongest wavevector at the 20 temperatures below the peak: 0.5 0.5 0.25 at 15; 0.5 0.5 0 at 4; 0.5 0.5 0.5 at 1
its highest m there: 0.862

The lowest order after its own relaxation in r²SCAN+D4, polymorph S326. A supercell has its own k-mesh, so this energy doesn't compare with the primitive cell's
state         atoms  volume (Å³ an atom)  space group  E (eV)         gap (eV)  moments (μB)
lowest order  60     23.997               P1           -115514.07252  2.244     O |m| 0.00 to 0.57



Our DFT code, the lowest of the runs with spin–orbit coupling, polymorph S326. Fully relativistic potentials give this energy a zero of its own
Magnetization: |M| = 3.9992 μB,  M = (+2.8279, +2.8277, +0.0001) μB
E sigma→0 (E₀):  -115511.830134 eV

Our DFT code, high-frequency dielectric response in HSE06, polymorph S326
The run left the spins that it started with, so it sets no share of exact exchange, and the final method is HSE06+D4.

On the structure relaxed in HSE06+D4, polymorph S326 (60 atoms, P1, 23.658 Å³ an atom). The gaps are between the points of a coarse k-mesh, and so are upper limits
method and order          E (eV)         gap (eV)  net moment (μB)  moments (μB)
HSE06+D4, lowest order    -115276.3869   3.389     4.0              O |m| 0.00 to 0.56
HSE06+D4, parallel spins  -115276.83209  3.397     2.0              O |m| 0.00 to 0.56
runs in which some moments turned over or changed size, to under a third, and which so ended in another state than they started in: that relaxation; the first row; the second row
runs in which an O₂ molecule lost its spin, a fault of convergence that leaves the energy too high and can make the gap far too small: that relaxation; the first row; the second row

The lowest order's own cell after that relaxation, and its moments over 0.3 μB, polymorph S326. Some moments turned over or were lost in that relaxation, so this is no longer the lowest order
a =   0.8014   6.9701  -0.4215  (Å; length 7.029)
b =  -9.4823  -0.0398  -0.0866  (Å; length 9.483)
c =  -4.3265  -0.7547  21.4936  (Å; length 21.938)
element  fractional position   moment (μB)
O        0.4538 0.8202 0.8786  +0.55
O        0.5877 0.9075 0.8683  +0.56
O        0.2833 0.5776 0.1131  -0.56
O        0.4422 0.5443 0.1286  -0.56
O        0.4729 0.5364 0.9814  -0.55
O        0.3247 0.1387 0.0954  -0.56
O        0.3820 0.0374 0.1304  -0.55
O        0.3788 0.4264 0.9987  -0.55

Our DFT code, HSE06+D4, polymorph S326: the lowest order once more, with slower mixing and whole bands filled, since none of the final hybrid runs ended in it. It is on the structure that r²SCAN+D4 relaxed, at 500 eV and on a 2×2×1 k-mesh
Crystal: 60 atoms, lattice volume = 1439.796 Å³
Magnetization: 0.0000 μB (228.0000 up, 228.0000 down)
Absolute magnetization: 12.4045 μB (∫|ρ↑−ρ↓|, with the PAW one-centre terms)
E sigma→0 (E₀):  -115277.026679 eV
gap on that mesh (eV): 3.575
element  moment in r²SCAN (μB)  in HSE06 (μB)
O        +0.57                  +0.57
O        +0.57                  +0.57
O        +0.57                  +0.57
O        -0.57                  -0.57
O        -0.57                  -0.57
O        +0.57                  +0.57
O        -0.57                  -0.57
O        -0.57                  -0.57
O        -0.57                  -0.57
O        +0.57                  +0.57
O        +0.57                  +0.57
O        -0.57                  -0.57
this energy is below that of the earlier row "HSE06+D4, lowest order", so that run had converged to an excited state, and isn't the hybrid's ground state

Starting structure, polymorph S15, as r²SCAN+rVV10 relaxed it
atoms  volume (Å³ an atom)
60     23.434

The state that goes on, after relaxation of the cell and atoms in r²SCAN+D4, polymorph S15
state    atoms  volume (Å³ an atom)  space group  E (eV)         gap (eV)  moments (μB)
start 1  60     24.227               P1           -115514.22871  2.259     O |m| 0.00 to 0.57

The primitive cell to which the supercells and wavevectors below refer, and its spins, polymorph S15
a =   7.4263   0.0019  -0.0545  (Å; length 7.426)
b =  -0.0019   8.9845   0.0105  (Å; length 8.985)
c =  -1.0381  -3.0742  21.7901  (Å; length 22.030)
element  fractional position   moment (μB)
O        0.4913 0.2046 0.0014  +0.57
O        0.7525 0.0178 0.8969  +0.57
O        0.6891 0.2349 0.1291  +0.57
O        0.9280 0.3006 0.0177  +0.57
O        0.2856 0.3058 0.8760  +0.57
O        0.2236 0.5280 0.1078  +0.57

Collinear spin orders in r²SCAN, polymorph S15, with each oxygen molecule as one spin at its centre: the lowest 14 of 24, each against parallel spins in its own supercell (rows of the matrix on the primitive cell)
supercell    spins         above parallel (meV a primitive cell)  gap (eV)
100/010/001  uuuuud        0.925                                  2.27
101/010/002  uduudududdud  1.594                                  2.28
101/011/002  uduudududdud  1.596                                  2.28
101/010/002  uduuuddudddu  2.258                                  2.30
100/010/001  uuuudu        2.454                                  2.27
101/010/002  uuuuuudddddd  2.536                                  2.29
100/010/001  uuduuu        3.223                                  2.27
101/010/002  udduuuduuddd  3.641                                  2.30
101/010/002  uuuuuddddddu  4.332                                  2.29
100/010/001  uddduu        4.352                                  2.30
100/010/001  uuudud        4.751                                  2.27
101/011/002  udududdududu  4.784                                  2.30
100/010/001  ududdu        5.231                                  2.27
101/010/002  uudududdudud  5.324                                  2.30

The order that is called the lowest from here on, polymorph S15
uuuuuu in 100/010/001

Orders of polymorph S15 that are left out of that ranking and of the fit
supercell    spins         above parallel (meV a primitive cell)  why
100/011/002  uduudududdud  -1008.823                              The parallel start in this cell ended well above those in other cells.
100/011/002  ududuuuuuudd  -255.012                               The parallel start in this cell ended well above those in other cells.
100/011/002  uuduuddduddu  -498.568                               The parallel start in this cell ended well above those in other cells.
100/011/002  uuudddddduuu  -1002.221                              The parallel start in this cell ended well above those in other cells.
100/011/002  udududdududd  -253.069                               The parallel start in this cell ended well above those in other cells.
100/011/002  udduddduuuuu  -1003.253                              The parallel start in this cell ended well above those in other cells.
100/011/002  udduudduuddu  -264.832                               The parallel start in this cell ended well above those in other cells.
100/011/002  uuddddduuudu  -1002.751                              The parallel start in this cell ended well above those in other cells.


Our DFT code, HSE06, polymorph S15, the lowest order, run in supercell 100/010/001
Crystal: 60 atoms, lattice volume = 1453.606 Å³
Magnetization: 12.0000 μB (234.0000 up, 222.0000 down)
Absolute magnetization: 12.4210 μB (∫|ρ↑−ρ↓|, with the PAW one-centre terms)
E sigma→0 (E₀):  -115269.173470 eV

Our DFT code, HSE06, polymorph S15, a rival (uuuuud in 100/010/001), run in supercell 100/010/001
Crystal: 60 atoms, lattice volume = 1453.606 Å³
Magnetization: 8.0000 μB (232.0000 up, 224.0000 down)
Absolute magnetization: 12.4173 μB (∫|ρ↑−ρ↓|, with the PAW one-centre terms)
E sigma→0 (E₀):  -115269.172838 eV

That rival above the lowest order, polymorph S15. It is the closest among the orders that fit one supercell with the lowest, kept their moments before the hybrid and differ from it in the fitted pairs' alignments. The hybrid's difference is rounded to a hundredth of a meV
functional  meV a primitive cell
r²SCAN      0.925
HSE06       0.630

Classical Monte Carlo on the fitted couplings, without anisotropy, polymorph S15. Those that aren't determined keep the damped fit's own values. The order parameter m is the root of the spins' share in their strongest wavevector, and the other columns are the largest cell's. χ is from the net moment's mean square with nothing subtracted, so in a cell with a net moment it grows with the cell
T (K)  m, 432 spins  m, 1536 spins  m, 2880 spins  C (k_B a spin)  χ (μB/T a spin)  net moment / saturation  wavevector
0.259  0.629         0.561          0.618          1.11            3.54             0.030                    0 0.5 0.25
0.343  0.666         0.732          0.552          1.01            2.39             0.029                    0 0.5 0.25
0.456  0.711         0.582          0.480          0.99            3.14             0.038                    0 0.5 0.25
0.605  0.538         0.523          0.422          1.00            4                0.050                    0 0.5 0.25
0.803  0.476         0.374          0.407          1.19            2.61             0.047                    0 0.5 0.25
1.06   0.450         0.332          0.278          0.98            2.66             0.054                    0 0.4 0
1.41   0.419         0.276          0.217          0.96            3.77             0.071                    0 0.5 0.25
1.88   0.354         0.228          0.172          0.96            2.05             0.062                    0 0.4 0

Peaks in that Monte Carlo, polymorph S15
spins  peak of m's variance (K)  maximum of smoothed C (K)  its height (k_B a spin)
432    0.67                      0.605                      1.09
1536   0.65                      0.525                      1.12
2880   0.81                      0.748                      1.12
peak of m's variance for 8 sets of couplings drawn from the fit's errors, each cooled through half as many temperatures, 432 spins (K): 0.92, 2.23, 0.4, 0.33, 0.49, 0.47, 0.41, 0.5
their standard deviation (K): 0.64
m at the lowest temperature (0.259 K), from the smallest cell to the largest: 0.629, 0.561, 0.618
the largest cell's strongest wavevector at the 17 temperatures below the peak: 0 0.5 0.25 at 14; 0 0.5 0 at 3
its highest m there: 0.693, too low to establish an order with one wavevector

The lowest order after its own relaxation in r²SCAN+D4, polymorph S15
state         atoms  volume (Å³ an atom)  space group  E (eV)         gap (eV)  moments (μB)
lowest order  60     24.227               P1           -115514.22871  2.258     O |m| 0.00 to 0.57

